# Ordering by a cluster expansion and Monte Carlo: Al2ZnW3O13

DFT here is VASP in r²SCAN+rVV10.

## The cells

The lattice of Al2ZnW3O13 (F2), in its primitive cell (Å, degrees and fractional coordinates), with the shared sites' fillings Al 0.667, Zn 0.333
P1; a 7.277, b 7.418, c 9.355, α 81.0, β 81.3, γ 61.2
Al/Zn 0.643 0.269 0.507
Al/Zn 0.167 0.010 0.541
Al/Zn 0.271 0.892 0.016
Al/Zn 0.914 0.517 0.511
Al/Zn 0.822 0.171 0.017
Al/Zn 0.707 0.615 0.014
W 0.076 0.284 0.240
W 0.483 0.511 0.770
W 0.579 0.946 0.267
W 0.388 0.462 0.255
W 0.162 0.330 0.778
W 0.970 0.827 0.768
O 0.230 0.691 0.151
O 0.318 0.099 0.878
O 0.764 0.813 0.882
O 0.477 0.683 0.895
O 0.059 0.113 0.126
O 0.770 0.978 0.140
O 0.415 0.343 0.659
O 0.287 0.018 0.362
O 0.562 0.163 0.376
O 0.986 0.617 0.651
O 0.257 0.777 0.662
O 0.140 0.446 0.366
O 0.635 0.396 0.127
O 0.925 0.517 0.139
O 0.506 0.831 0.132
O 0.030 0.958 0.898
O 0.623 0.281 0.881
O 0.918 0.386 0.896
O 0.461 0.537 0.397
O 0.727 0.741 0.393
O 0.861 0.035 0.620
O 0.108 0.240 0.625
O 0.893 0.288 0.406
O 0.684 0.490 0.626
O 0.192 0.544 0.864
O 0.350 0.247 0.159

The last line of VASP's OSZICAR on the fine mesh, in eV for the primitive cell
F2-1, 38 atoms: 1 F= -.60772294E+03 E0= -.60772294E+03  d E =-.334141E-41
O2, 38 atoms: 1 F= -.60758645E+03 E0= -.60758645E+03  d E =-.591358E-12
O3, 38 atoms: 1 F= -.60738255E+03 E0= -.60738255E+03  d E =-.150181E-17
O4, 38 atoms: 1 F= -.60733136E+03 E0= -.60733136E+03  d E =-.566907E-15
O5, 38 atoms: 1 F= -.60715105E+03 E0= -.60715105E+03  d E =-.738373E-20
O6, 38 atoms: 1 F= -.60714370E+03 E0= -.60714370E+03  d E =-.657500E-64
O7, 38 atoms: 1 F= -.60713785E+03 E0= -.60713785E+03  d E =-.367917E-12
O8, 38 atoms: 1 F= -.60706521E+03 E0= -.60706521E+03  d E =-.751957E-20
O9, 38 atoms: 1 F= -.60699569E+03 E0= -.60699569E+03  d E =-.506115E-69
O10, 38 atoms: 1 F= -.60679126E+03 E0= -.60679126E+03  d E =-.108116E-15
O11, 38 atoms: 1 F= -.60675382E+03 E0= -.60675382E+03  d E =-.426151E-22
O12, 38 atoms: 1 F= -.60669799E+03 E0= -.60669799E+03  d E =-.467410E-54
O13, 38 atoms: 1 F= -.60656533E+03 E0= -.60656533E+03  d E =-.220698E-31
O14, 38 atoms: 1 F= -.60647386E+03 E0= -.60647386E+03  d E =-.253712E-29
O15, 38 atoms: 1 F= -.60646998E+03 E0= -.60646998E+03  d E =-.115214E-18

Orderings in DFT, in meV per atom from the lowest. Those without an earlier name are named O with their rank
| Ordering | Atoms | Space group | Volume (Å³/atom) | Gap in r²SCAN+rVV10 (eV) | DFT | Predicted with it left out |
| --- | --- | --- | --- | --- | --- | --- |
| F2-1 | 38 | P1 | 11.40 | 3.449 | 0.00 | 1.01 |
| O2 | 38 | P1 | 11.42 | 3.474 | 3.59 | 2.75 |
| O3 | 38 | P1 | 11.40 | 3.358 | 8.96 | 8.09 |
| O4 | 38 | P1 | 11.54 | 3.332 | 10.30 | 13.07 |
| O5 | 38 | P1 | 11.37 | 3.279 | 15.05 | 14.82 |
| O6 | 38 | P1 | 11.46 | 3.285 | 15.24 | 17.70 |
| O7 | 38 | P1 | 11.37 | 3.254 | 15.40 | 14.64 |
| O8 | 38 | P1 | 11.49 | 3.233 | 17.31 | 17.06 |
| O9 | 38 | P1 | 11.47 | 3.279 | 19.14 | 18.88 |
| O10 | 38 | P1 | 11.52 | 3.267 | 24.52 | 24.92 |
| O11 | 38 | P1 | 11.48 | 3.261 | 25.50 | 22.49 |
| O12 | 38 | P1 | 11.49 | 3.341 | 26.97 | 26.85 |
| O13 | 38 | P1 | 11.46 | 3.128 | 30.46 | 30.30 |
| O14 | 38 | P1 | 11.46 | 3.262 | 32.87 | 32.64 |
| O15 | 38 | P1 | 11.46 | 3.255 | 32.97 | 34.49 |

## The lowest new orderings as DFT relaxed them

O2: a 7.251, b 7.373, c 9.399, α 81.8, β 81.5, γ 61.2
Al 0.635 0.285 0.511
Zn 0.238 0.970 0.540
Al 0.276 0.894 0.015
Zn 0.894 0.536 0.517
Al 0.836 0.174 0.017
Al 0.716 0.614 0.014
W 0.065 0.293 0.248
W 0.478 0.497 0.786
W 0.577 0.961 0.258
W 0.388 0.465 0.251
W 0.164 0.322 0.779
W 0.963 0.839 0.766
O 0.237 0.699 0.148
O 0.318 0.090 0.882
O 0.775 0.802 0.894
O 0.486 0.677 0.904
O 0.071 0.115 0.119
O 0.777 0.990 0.138
O 0.414 0.330 0.663
O 0.287 0.026 0.348
O 0.563 0.171 0.378
O 0.992 0.617 0.666
O 0.258 0.763 0.680
O 0.139 0.450 0.360
O 0.642 0.402 0.126
O 0.918 0.525 0.138
O 0.512 0.833 0.120
O 0.040 0.957 0.905
O 0.632 0.265 0.892
O 0.910 0.388 0.901
O 0.455 0.537 0.402
O 0.706 0.758 0.389
O 0.826 0.042 0.632
O 0.110 0.231 0.630
O 0.874 0.281 0.391
O 0.668 0.467 0.627
O 0.204 0.527 0.873
O 0.356 0.253 0.158
Energy 3.59 meV per atom.

O3: a 7.215, b 7.428, c 9.344, α 81.4, β 81.2, γ 61.5
Al 0.641 0.282 0.510
Zn 0.224 0.990 0.547
Zn 0.272 0.892 0.015
Al 0.912 0.506 0.513
Al 0.823 0.177 0.014
Al 0.717 0.609 0.018
W 0.078 0.284 0.241
W 0.478 0.504 0.779
W 0.591 0.944 0.270
W 0.389 0.462 0.257
W 0.159 0.332 0.779
W 0.957 0.838 0.761
O 0.226 0.691 0.160
O 0.322 0.098 0.870
O 0.771 0.796 0.890
O 0.499 0.668 0.897
O 0.047 0.122 0.129
O 0.774 0.989 0.139
O 0.412 0.341 0.657
O 0.296 0.019 0.353
O 0.572 0.163 0.381
O 0.976 0.619 0.649
O 0.252 0.765 0.674
O 0.141 0.445 0.371
O 0.639 0.403 0.125
O 0.932 0.519 0.136
O 0.534 0.813 0.138
O 0.010 0.975 0.890
O 0.615 0.273 0.890
O 0.911 0.385 0.903
O 0.466 0.532 0.403
O 0.736 0.740 0.400
O 0.822 0.045 0.626
O 0.093 0.252 0.625
O 0.882 0.304 0.404
O 0.679 0.479 0.625
O 0.191 0.539 0.867
O 0.356 0.250 0.161
Energy 8.96 meV per atom.

O4: a 7.350, b 7.384, c 9.428, α 79.7, β 80.1, γ 61.1
Zn 0.646 0.256 0.509
Al 0.133 0.027 0.538
Al 0.273 0.891 0.018
Zn 0.911 0.549 0.512
Al 0.829 0.177 0.015
Al 0.704 0.610 0.016
W 0.076 0.281 0.240
W 0.486 0.515 0.771
W 0.570 0.952 0.258
W 0.387 0.462 0.255
W 0.167 0.326 0.780
W 0.984 0.818 0.784
O 0.232 0.691 0.143
O 0.314 0.098 0.892
O 0.773 0.800 0.897
O 0.480 0.686 0.901
O 0.061 0.106 0.126
O 0.759 0.991 0.128
O 0.412 0.346 0.671
O 0.289 0.009 0.368
O 0.551 0.166 0.362
O 0.999 0.615 0.668
O 0.261 0.787 0.663
O 0.142 0.443 0.358
O 0.637 0.398 0.122
O 0.905 0.517 0.145
O 0.502 0.827 0.124
O 0.041 0.957 0.909
O 0.636 0.280 0.881
O 0.915 0.388 0.903
O 0.451 0.547 0.391
O 0.720 0.749 0.380
O 0.883 0.022 0.632
O 0.131 0.217 0.635
O 0.920 0.246 0.412
O 0.681 0.505 0.630
O 0.197 0.544 0.873
O 0.341 0.246 0.153
Energy 10.30 meV per atom.

O5: a 7.225, b 7.397, c 9.329, α 81.9, β 82.4, γ 61.3
Al 0.641 0.282 0.510
Zn 0.229 0.986 0.550
Al 0.271 0.892 0.016
Al 0.915 0.506 0.512
Al 0.827 0.169 0.018
Zn 0.715 0.623 0.012
W 0.075 0.284 0.244
W 0.481 0.501 0.777
W 0.585 0.948 0.269
W 0.390 0.463 0.254
W 0.159 0.327 0.785
W 0.960 0.838 0.758
O 0.235 0.696 0.150
O 0.317 0.089 0.881
O 0.754 0.829 0.873
O 0.462 0.683 0.901
O 0.064 0.109 0.122
O 0.773 0.982 0.140
O 0.419 0.334 0.660
O 0.292 0.024 0.357
O 0.572 0.160 0.383
O 0.977 0.620 0.650
O 0.257 0.758 0.670
O 0.141 0.449 0.370
O 0.641 0.384 0.136
O 0.940 0.519 0.139
O 0.495 0.847 0.132
O 0.033 0.956 0.902
O 0.623 0.271 0.891
O 0.916 0.371 0.896
O 0.465 0.531 0.405
O 0.731 0.737 0.398
O 0.837 0.049 0.621
O 0.100 0.253 0.622
O 0.879 0.309 0.402
O 0.682 0.481 0.629
O 0.189 0.536 0.867
O 0.353 0.251 0.163
Energy 15.05 meV per atom.

O6: a 7.359, b 7.389, c 9.311, α 80.5, β 81.2, γ 61.0
Zn 0.654 0.251 0.510
Al 0.148 0.018 0.543
Al 0.267 0.890 0.021
Al 0.922 0.509 0.511
Al 0.822 0.171 0.020
Zn 0.704 0.623 0.011
W 0.080 0.283 0.238
W 0.489 0.515 0.766
W 0.576 0.942 0.269
W 0.389 0.462 0.259
W 0.167 0.326 0.783
W 0.979 0.816 0.774
O 0.231 0.692 0.148
O 0.316 0.090 0.887
O 0.747 0.838 0.867
O 0.456 0.689 0.900
O 0.055 0.108 0.127
O 0.760 0.980 0.136
O 0.416 0.345 0.670
O 0.283 0.012 0.371
O 0.550 0.157 0.373
O 0.995 0.611 0.649
O 0.268 0.781 0.659
O 0.142 0.449 0.368
O 0.637 0.381 0.135
O 0.926 0.520 0.141
O 0.485 0.844 0.134
O 0.031 0.954 0.907
O 0.634 0.283 0.882
O 0.925 0.375 0.896
O 0.458 0.543 0.398
O 0.735 0.734 0.394
O 0.898 0.021 0.614
O 0.121 0.234 0.625
O 0.906 0.297 0.413
O 0.696 0.510 0.636
O 0.185 0.547 0.868
O 0.343 0.248 0.159
Energy 15.24 meV per atom.

O7: a 7.218, b 7.398, c 9.334, α 82.1, β 82.4, γ 61.3
Al 0.639 0.283 0.511
Zn 0.214 0.988 0.546
Al 0.275 0.893 0.014
Al 0.913 0.505 0.513
Zn 0.822 0.161 0.023
Al 0.713 0.617 0.014
W 0.075 0.289 0.242
W 0.481 0.504 0.776
W 0.587 0.944 0.275
W 0.388 0.469 0.252
W 0.159 0.331 0.781
W 0.962 0.834 0.762
O 0.231 0.702 0.150
O 0.313 0.092 0.879
O 0.771 0.803 0.888
O 0.481 0.680 0.903
O 0.083 0.109 0.123
O 0.791 0.954 0.156
O 0.413 0.338 0.658
O 0.290 0.025 0.354
O 0.571 0.163 0.381
O 0.977 0.621 0.649
O 0.256 0.758 0.668
O 0.135 0.454 0.368
O 0.633 0.417 0.132
O 0.925 0.522 0.135
O 0.513 0.832 0.125
O 0.050 0.941 0.896
O 0.610 0.273 0.885
O 0.909 0.404 0.893
O 0.460 0.533 0.405
O 0.721 0.736 0.406
O 0.831 0.047 0.627
O 0.095 0.253 0.622
O 0.879 0.305 0.400
O 0.682 0.475 0.626
O 0.195 0.538 0.865
O 0.357 0.254 0.162
Energy 15.40 meV per atom.

O8: a 7.334, b 7.433, c 9.329, α 80.0, β 80.4, γ 61.1
Zn 0.650 0.252 0.509
Al 0.136 0.026 0.540
Zn 0.270 0.893 0.020
Al 0.922 0.509 0.512
Al 0.818 0.178 0.017
Al 0.706 0.609 0.018
W 0.081 0.281 0.237
W 0.488 0.517 0.766
W 0.582 0.938 0.271
W 0.387 0.462 0.259
W 0.164 0.332 0.780
W 0.977 0.818 0.777
O 0.222 0.683 0.152
O 0.323 0.103 0.880
O 0.769 0.797 0.890
O 0.493 0.674 0.896
O 0.037 0.119 0.136
O 0.761 0.987 0.135
O 0.408 0.354 0.665
O 0.288 0.009 0.370
O 0.551 0.161 0.369
O 0.990 0.613 0.649
O 0.261 0.788 0.662
O 0.143 0.444 0.369
O 0.636 0.400 0.123
O 0.918 0.519 0.140
O 0.523 0.811 0.140
O 0.010 0.974 0.896
O 0.627 0.282 0.880
O 0.916 0.388 0.903
O 0.457 0.547 0.394
O 0.743 0.736 0.396
O 0.888 0.017 0.615
O 0.113 0.235 0.628
O 0.912 0.286 0.417
O 0.692 0.507 0.630
O 0.189 0.552 0.867
O 0.345 0.243 0.156
Energy 17.31 meV per atom.

O9: a 7.351, b 7.394, c 9.330, α 80.6, β 81.2, γ 61.0
Zn 0.648 0.255 0.509
Al 0.136 0.026 0.540
Al 0.273 0.890 0.018
Al 0.922 0.508 0.513
Zn 0.816 0.163 0.024
Al 0.703 0.614 0.015
W 0.081 0.284 0.238
W 0.487 0.518 0.763
W 0.579 0.936 0.274
W 0.386 0.467 0.256
W 0.164 0.332 0.782
W 0.979 0.818 0.776
O 0.227 0.696 0.146
O 0.312 0.094 0.885
O 0.768 0.806 0.889
O 0.477 0.685 0.902
O 0.076 0.103 0.130
O 0.776 0.950 0.149
O 0.407 0.352 0.665
O 0.284 0.013 0.371
O 0.552 0.161 0.367
O 0.991 0.618 0.649
O 0.262 0.785 0.657
O 0.137 0.454 0.365
O 0.628 0.412 0.129
O 0.911 0.519 0.140
O 0.503 0.828 0.128
O 0.050 0.940 0.901
O 0.622 0.284 0.874
O 0.917 0.405 0.895
O 0.452 0.547 0.397
O 0.728 0.731 0.403
O 0.887 0.026 0.620
O 0.113 0.240 0.625
O 0.910 0.287 0.414
O 0.694 0.507 0.633
O 0.192 0.547 0.866
O 0.346 0.250 0.157
Energy 19.14 meV per atom.

O10: a 7.268, b 7.458, c 9.384, α 80.4, β 80.2, γ 61.4
Al 0.638 0.283 0.507
Al 0.124 0.027 0.535
Zn 0.276 0.893 0.017
Zn 0.901 0.543 0.516
Al 0.827 0.180 0.013
Al 0.713 0.607 0.020
W 0.077 0.281 0.243
W 0.480 0.513 0.774
W 0.576 0.953 0.264
W 0.387 0.460 0.258
W 0.168 0.324 0.775
W 0.973 0.826 0.774
O 0.227 0.687 0.157
O 0.328 0.110 0.884
O 0.779 0.794 0.901
O 0.505 0.675 0.887
O 0.048 0.122 0.129
O 0.764 0.997 0.134
O 0.414 0.340 0.657
O 0.288 0.015 0.370
O 0.566 0.169 0.378
O 0.991 0.614 0.667
O 0.251 0.790 0.657
O 0.145 0.437 0.366
O 0.635 0.403 0.119
O 0.915 0.516 0.147
O 0.526 0.814 0.138
O 0.021 0.972 0.895
O 0.624 0.282 0.882
O 0.917 0.386 0.904
O 0.471 0.531 0.396
O 0.723 0.758 0.390
O 0.858 0.031 0.623
O 0.121 0.214 0.636
O 0.908 0.244 0.411
O 0.677 0.467 0.616
O 0.201 0.546 0.865
O 0.352 0.243 0.160
Energy 24.52 meV per atom.

O11: a 7.288, b 7.403, c 9.369, α 80.9, β 81.2, γ 61.3
Al 0.641 0.282 0.509
Al 0.131 0.023 0.536
Al 0.274 0.893 0.019
Zn 0.905 0.538 0.514
Al 0.830 0.174 0.017
Zn 0.711 0.619 0.013
W 0.078 0.282 0.245
W 0.479 0.512 0.773
W 0.574 0.956 0.264
W 0.392 0.460 0.255
W 0.168 0.319 0.779
W 0.974 0.825 0.774
O 0.238 0.693 0.148
O 0.321 0.094 0.889
O 0.753 0.837 0.882
O 0.465 0.693 0.893
O 0.066 0.110 0.123
O 0.767 0.988 0.136
O 0.420 0.334 0.661
O 0.287 0.018 0.372
O 0.568 0.163 0.381
O 0.991 0.613 0.668
O 0.256 0.785 0.655
O 0.149 0.441 0.364
O 0.639 0.384 0.130
O 0.922 0.518 0.150
O 0.490 0.847 0.133
O 0.040 0.953 0.907
O 0.628 0.283 0.885
O 0.924 0.371 0.897
O 0.471 0.529 0.399
O 0.718 0.747 0.386
O 0.868 0.034 0.621
O 0.125 0.217 0.631
O 0.905 0.250 0.407
O 0.679 0.469 0.621
O 0.198 0.541 0.866
O 0.351 0.247 0.161
Energy 25.50 meV per atom.

O12: a 7.304, b 7.404, c 9.371, α 80.9, β 81.2, γ 61.2
Al 0.635 0.286 0.508
Al 0.123 0.028 0.536
Al 0.281 0.893 0.016
Zn 0.904 0.539 0.516
Zn 0.828 0.162 0.021
Al 0.711 0.612 0.016
W 0.076 0.284 0.245
W 0.479 0.515 0.772
W 0.574 0.952 0.269
W 0.388 0.464 0.251
W 0.167 0.325 0.777
W 0.976 0.826 0.775
O 0.234 0.698 0.147
O 0.319 0.096 0.884
O 0.779 0.802 0.899
O 0.489 0.686 0.896
O 0.089 0.106 0.125
O 0.785 0.958 0.154
O 0.413 0.338 0.657
O 0.282 0.020 0.372
O 0.564 0.168 0.379
O 0.994 0.621 0.663
O 0.253 0.790 0.654
O 0.139 0.448 0.360
O 0.629 0.413 0.125
O 0.910 0.517 0.145
O 0.508 0.830 0.126
O 0.061 0.938 0.902
O 0.618 0.284 0.878
O 0.919 0.402 0.895
O 0.463 0.533 0.398
O 0.699 0.748 0.399
O 0.861 0.038 0.626
O 0.114 0.226 0.631
O 0.901 0.248 0.405
O 0.675 0.467 0.618
O 0.204 0.542 0.864
O 0.356 0.245 0.162
Energy 26.97 meV per atom.

O13: a 7.265, b 7.446, c 9.374, α 80.4, β 81.0, γ 61.0
Al 0.644 0.278 0.509
Al 0.133 0.026 0.539
Zn 0.276 0.893 0.020
Al 0.920 0.506 0.513
Al 0.819 0.175 0.017
Zn 0.708 0.617 0.019
W 0.084 0.279 0.240
W 0.481 0.514 0.767
W 0.588 0.943 0.277
W 0.391 0.459 0.260
W 0.164 0.328 0.778
W 0.966 0.826 0.768
O 0.225 0.689 0.160
O 0.330 0.102 0.878
O 0.748 0.825 0.873
O 0.475 0.684 0.885
O 0.044 0.121 0.131
O 0.770 0.985 0.142
O 0.420 0.340 0.656
O 0.290 0.017 0.376
O 0.574 0.158 0.386
O 0.982 0.614 0.649
O 0.253 0.786 0.653
O 0.146 0.440 0.374
O 0.634 0.388 0.129
O 0.938 0.519 0.144
O 0.512 0.829 0.153
O 0.010 0.969 0.893
O 0.618 0.284 0.884
O 0.924 0.370 0.896
O 0.476 0.528 0.400
O 0.743 0.733 0.401
O 0.868 0.037 0.610
O 0.110 0.235 0.625
O 0.901 0.282 0.412
O 0.690 0.478 0.621
O 0.186 0.549 0.859
O 0.357 0.241 0.167
Energy 30.46 meV per atom.

O14: a 7.255, b 7.447, c 9.381, α 80.8, β 81.0, γ 61.0
Al 0.640 0.281 0.509
Al 0.126 0.030 0.537
Zn 0.272 0.892 0.017
Al 0.917 0.506 0.515
Zn 0.815 0.165 0.020
Al 0.712 0.611 0.019
W 0.084 0.284 0.240
W 0.479 0.519 0.769
W 0.587 0.937 0.279
W 0.391 0.462 0.258
W 0.165 0.330 0.776
W 0.965 0.827 0.766
O 0.221 0.690 0.161
O 0.327 0.102 0.875
O 0.769 0.801 0.891
O 0.499 0.676 0.891
O 0.064 0.115 0.136
O 0.787 0.957 0.158
O 0.413 0.345 0.653
O 0.287 0.017 0.375
O 0.571 0.162 0.383
O 0.978 0.619 0.647
O 0.250 0.789 0.652
O 0.139 0.445 0.372
O 0.629 0.416 0.126
O 0.926 0.519 0.139
O 0.527 0.815 0.143
O 0.028 0.958 0.884
O 0.606 0.286 0.877
O 0.921 0.401 0.896
O 0.470 0.531 0.401
O 0.731 0.732 0.409
O 0.860 0.039 0.612
O 0.102 0.239 0.625
O 0.900 0.281 0.411
O 0.687 0.476 0.620
O 0.191 0.552 0.856
O 0.361 0.242 0.166
Energy 32.87 meV per atom.

O15: a 7.280, b 7.388, c 9.355, α 81.6, β 82.7, γ 61.2
Al 0.642 0.280 0.510
Al 0.135 0.023 0.539
Al 0.273 0.891 0.019
Al 0.919 0.506 0.513
Zn 0.816 0.157 0.025
Zn 0.710 0.622 0.013
W 0.079 0.283 0.242
W 0.483 0.518 0.766
W 0.579 0.941 0.280
W 0.388 0.464 0.256
W 0.169 0.324 0.780
W 0.972 0.824 0.766
O 0.230 0.697 0.150
O 0.320 0.091 0.885
O 0.752 0.836 0.869
O 0.462 0.692 0.896
O 0.078 0.106 0.125
O 0.780 0.952 0.160
O 0.422 0.339 0.656
O 0.282 0.017 0.376
O 0.569 0.157 0.388
O 0.986 0.618 0.646
O 0.259 0.786 0.651
O 0.138 0.450 0.371
O 0.629 0.395 0.141
O 0.932 0.518 0.141
O 0.492 0.843 0.139
O 0.049 0.938 0.898
O 0.616 0.289 0.879
O 0.927 0.392 0.885
O 0.467 0.530 0.405
O 0.725 0.728 0.406
O 0.872 0.040 0.611
O 0.110 0.239 0.621
O 0.894 0.287 0.408
O 0.692 0.478 0.624
O 0.194 0.547 0.857
O 0.354 0.244 0.170
Energy 32.97 meV per atom.

## Every temperature

Canonical Monte Carlo (mchammer), cooling 16 boxes of 6×6×6 cells with 1296 shared sites, for about 190 kept sweeps at each temperature. Energies are from the lowest ordering in DFT, and ± is the standard error over the boxes. Vibrations are left out. The random limit has 19.80 meV per atom (± 0.60 over refits, in its height over the lowest ordering's fitted energy), and an entropy of 0.1005 k per atom, from which the rest is integrated. Its error grows on cooling, and can take it below zero
| T (K) | Energy (meV/atom) | Heat capacity (k per shared site) | Entropy (k/atom) | Free energy (meV/atom) |
| --- | --- | --- | --- | --- |
| 40000 | 19.03 ± 0.01 | 0.002 ± 0.000 | 0.1004 | −327.01 |
| 16000 | 17.64 ± 0.01 | 0.011 ± 0.000 | 0.0997 | −119.80 |
| 9000 | 15.79 ± 0.02 | 0.033 ± 0.001 | 0.0978 | −60.08 |
| 6000 | 13.69 ± 0.02 | 0.072 ± 0.002 | 0.0944 | −35.14 |
| 4000 | 10.74 ± 0.01 | 0.147 ± 0.004 | 0.0873 | −19.35 |
| 3000 | 8.26 ± 0.01 | 0.215 ± 0.005 | 0.0789 | −12.14 |
| 2567 | 6.89 ± 0.01 | 0.253 ± 0.006 | 0.0731 | −9.29 |
| 2468 | 6.55 ± 0.01 | 0.249 ± 0.005 | 0.0716 | −8.68 |
| 2400 | 6.29 ± 0.01 | 0.261 ± 0.003 | 0.0704 | −8.26 |
| 2271 | 5.85 ± 0.01 | 0.265 ± 0.005 | 0.0682 | −7.49 |
| 2172 | 5.48 ± 0.00 | 0.280 ± 0.005 | 0.0663 | −6.92 |
| 2073 | 5.10 ± 0.01 | 0.276 ± 0.003 | 0.0641 | −6.36 |
| 2000 | 4.82 ± 0.01 | 0.282 ± 0.003 | 0.0626 | −5.96 |
| 1876 | 4.36 ± 0.01 | 0.278 ± 0.004 | 0.0598 | −5.31 |
| 1777 | 3.99 ± 0.01 | 0.277 ± 0.005 | 0.0575 | −4.81 |
| 1700 | 3.70 ± 0.00 | 0.273 ± 0.005 | 0.0555 | −4.43 |
| 1579 | 3.26 ± 0.00 | 0.265 ± 0.006 | 0.0524 | −3.87 |
| 1450 | 2.79 ± 0.01 | 0.250 ± 0.006 | 0.0488 | −3.30 |
| 1200 | 1.99 ± 0.01 | 0.205 ± 0.005 | 0.0417 | −2.32 |
| 1050 | 1.59 ± 0.00 | 0.191 ± 0.007 | 0.0376 | −1.81 |
| 900 | 1.24 ± 0.01 | 0.151 ± 0.006 | 0.0334 | −1.35 |
| 780 | 1.01 ± 0.00 | 0.132 ± 0.005 | 0.0301 | −1.02 |
| 680 | 0.83 ± 0.00 | 0.126 ± 0.006 | 0.0273 | −0.77 |
| 600 | 0.70 ± 0.00 | 0.116 ± 0.006 | 0.0250 | −0.59 |
| 520 | 0.57 ± 0.00 | 0.118 ± 0.007 | 0.0222 | −0.43 |
| 450 | 0.46 ± 0.00 | 0.118 ± 0.009 | 0.0197 | −0.30 |
| 390 | 0.35 ± 0.00 | 0.098 ± 0.010 | 0.0166 | −0.20 |
| 340 | 0.28 ± 0.01 | 0.134 ± 0.017 | 0.0143 | −0.14 |
| 300 | 0.21 ± 0.00 | 0.094 ± 0.009 | 0.0117 | −0.09 |
| 260 | 0.14 ± 0.01 | 0.079 ± 0.010 | 0.0088 | −0.06 |
| 225 | 0.09 ± 0.00 | 0.069 ± 0.012 | 0.0066 | −0.03 |
| 195 | 0.07 ± 0.00 | 0.039 ± 0.006 | 0.0051 | −0.02 |
| 170 | 0.04 ± 0.00 | 0.019 ± 0.005 | 0.0034 | −0.01 |
| 145 | 0.03 ± 0.00 | 0.005 ± 0.001 | 0.0023 | 0.00 |
| 125 | 0.02 ± 0.00 | 0.007 ± 0.001 | 0.0014 | 0.00 |
| 105 | 0.01 ± 0.00 | 0.007 ± 0.002 | 0.0010 | 0.00 |
| 90 | 0.00 ± 0.00 | 0.005 ± 0.003 | 0.0001 | 0.00 |
| 75 | 0.00 ± 0.00 | 0.002 ± 0.001 | −0.0003 | 0.00 |
| 62 | 0.00 ± 0.00 | 0.000 ± 0.000 | −0.0004 | 0.00 |
| 50 | 0.00 ± 0.00 | 0.000 ± 0.000 | −0.0005 | 0.00 |
| 40 | 0.00 ± 0.00 | 0.000 ± 0.000 | −0.0005 | 0.00 |

Order of Al/Zn in those boxes. α is the Warren–Cowley parameter of a shell, with its number of neighbours: negative where unlike neighbours are commoner than by chance. The strongest wave's share of the occupations' variance, and the correlation beyond a quarter of the box along each axis (a root mean square), are near 0 without long-range order. Both leave out the order that comes from each element's preference for kinds of site, which the next table has, so they are also 0 in a crystal that is fully ordered in that way
| T (K) | α at 2.83 Å (0.333) | α at 2.90 Å (0.333) | α at 2.98 Å (0.333) | α at 3.27 Å (0.333) | α at 3.28 Å (0.333) | Strongest wave | Far along a | Far along b | Far along c |
| --- | --- | --- | --- | --- | --- | --- | --- | --- | --- |
| 40000 | 0.018 | 0.025 | 0.021 | −0.026 | −0.019 | 0.022 | 0.03 | 0.03 | 0.03 |
| 16000 | 0.058 | 0.055 | 0.079 | −0.084 | −0.061 | 0.021 | 0.03 | 0.03 | 0.03 |
| 9000 | 0.119 | 0.116 | 0.147 | −0.145 | −0.103 | 0.021 | 0.03 | 0.03 | 0.03 |
| 6000 | 0.190 | 0.203 | 0.253 | −0.212 | −0.149 | 0.020 | 0.03 | 0.03 | 0.03 |
| 4000 | 0.316 | 0.334 | 0.417 | −0.295 | −0.218 | 0.019 | 0.03 | 0.03 | 0.03 |
| 3000 | 0.447 | 0.473 | 0.575 | −0.361 | −0.280 | 0.018 | 0.02 | 0.02 | 0.02 |
| 2567 | 0.528 | 0.557 | 0.661 | −0.390 | −0.313 | 0.017 | 0.02 | 0.02 | 0.02 |
| 2468 | 0.551 | 0.577 | 0.686 | −0.398 | −0.324 | 0.016 | 0.02 | 0.02 | 0.02 |
| 2400 | 0.569 | 0.596 | 0.704 | −0.394 | −0.328 | 0.016 | 0.02 | 0.02 | 0.02 |
| 2271 | 0.599 | 0.622 | 0.732 | −0.410 | −0.341 | 0.016 | 0.02 | 0.02 | 0.02 |
| 2172 | 0.623 | 0.647 | 0.755 | −0.415 | −0.355 | 0.016 | 0.02 | 0.02 | 0.02 |
| 2073 | 0.653 | 0.678 | 0.782 | −0.422 | −0.367 | 0.015 | 0.02 | 0.02 | 0.02 |
| 2000 | 0.672 | 0.697 | 0.799 | −0.428 | −0.378 | 0.015 | 0.02 | 0.02 | 0.02 |
| 1876 | 0.710 | 0.733 | 0.831 | −0.434 | −0.395 | 0.015 | 0.02 | 0.02 | 0.02 |
| 1777 | 0.740 | 0.760 | 0.855 | −0.441 | −0.412 | 0.015 | 0.02 | 0.02 | 0.02 |
| 1700 | 0.763 | 0.781 | 0.873 | −0.445 | −0.425 | 0.014 | 0.02 | 0.02 | 0.02 |
| 1579 | 0.800 | 0.815 | 0.901 | −0.458 | −0.450 | 0.014 | 0.02 | 0.02 | 0.02 |
| 1450 | 0.841 | 0.853 | 0.927 | −0.470 | −0.480 | 0.014 | 0.02 | 0.02 | 0.02 |
| 1200 | 0.911 | 0.919 | 0.967 | −0.513 | −0.555 | 0.013 | 0.02 | 0.02 | 0.02 |
| 1050 | 0.946 | 0.950 | 0.985 | −0.537 | −0.608 | 0.013 | 0.02 | 0.02 | 0.02 |
| 900 | 0.972 | 0.974 | 0.994 | −0.585 | −0.680 | 0.013 | 0.02 | 0.02 | 0.02 |
| 780 | 0.987 | 0.987 | 0.997 | −0.634 | −0.748 | 0.012 | 0.02 | 0.02 | 0.02 |
| 680 | 0.994 | 0.995 | 0.999 | −0.682 | −0.817 | 0.012 | 0.02 | 0.02 | 0.02 |
| 600 | 0.997 | 0.998 | 1.000 | −0.728 | −0.878 | 0.012 | 0.02 | 0.02 | 0.02 |
| 520 | 0.999 | 0.999 | 1.000 | −0.791 | −0.951 | 0.011 | 0.01 | 0.02 | 0.01 |
| 450 | 1.000 | 1.000 | 1.000 | −0.846 | −1.022 | 0.010 | 0.01 | 0.01 | 0.01 |
| 390 | 1.000 | 1.000 | 1.000 | −0.920 | −1.088 | 0.008 | 0.01 | 0.01 | 0.01 |
| 340 | 1.000 | 1.000 | 1.000 | −0.965 | −1.135 | 0.008 | 0.01 | 0.01 | 0.01 |
| 300 | 1.000 | 1.000 | 1.000 | −1.025 | −1.174 | 0.006 | 0.01 | 0.01 | 0.01 |
| 260 | 1.000 | 1.000 | 1.000 | −1.085 | −1.211 | 0.005 | 0.01 | 0.01 | 0.01 |
| 225 | 1.000 | 1.000 | 1.000 | −1.134 | −1.229 | 0.003 | 0.00 | 0.00 | 0.00 |
| 195 | 1.000 | 1.000 | 1.000 | −1.161 | −1.240 | 0.002 | 0.00 | 0.00 | 0.00 |
| 170 | 1.000 | 1.000 | 1.000 | −1.192 | −1.247 | 0.001 | 0.00 | 0.00 | 0.00 |
| 145 | 1.000 | 1.000 | 1.000 | −1.210 | −1.250 | 0.001 | 0.00 | 0.00 | 0.00 |
| 125 | 1.000 | 1.000 | 1.000 | −1.227 | −1.250 | 0.000 | 0.00 | 0.00 | 0.00 |
| 105 | 1.000 | 1.000 | 1.000 | −1.233 | −1.250 | 0.000 | 0.00 | 0.00 | 0.00 |
| 90 | 1.000 | 1.000 | 1.000 | −1.244 | −1.250 | 0.000 | 0.00 | 0.00 | 0.00 |
| 75 | 1.000 | 1.000 | 1.000 | −1.249 | −1.250 | 0.000 | 0.00 | 0.00 | 0.00 |
| 62 | 1.000 | 1.000 | 1.000 | −1.249 | −1.250 | 0.000 | 0.00 | 0.00 | 0.00 |
| 50 | 1.000 | 1.000 | 1.000 | −1.250 | −1.250 | 0.000 | 0.00 | 0.00 | 0.00 |
| 40 | 1.000 | 1.000 | 1.000 | −1.250 | −1.250 | 0.000 | 0.00 | 0.00 | 0.00 |

The three sizes side by side, as 4×4×2 / 6×6×4 / 6×6×6 cells, with about 2667 / 364 / 190 kept sweeps at each temperature. A larger box whose energy stays above a smaller one's may have fallen out of equilibrium, and its entropy is then too high
| T (K) | Energy (meV/atom) | Heat capacity (k per shared site) | Strongest wave of Al/Zn |
| --- | --- | --- | --- |
| 40000 | 19.01 / 19.03 / 19.03 | 0.00 / 0.00 / 0.00 | 0.11 / 0.03 / 0.02 |
| 16000 | 17.59 / 17.66 / 17.64 | 0.01 / 0.01 / 0.01 | 0.11 / 0.03 / 0.02 |
| 9000 | 15.70 / 15.76 / 15.79 | 0.03 / 0.04 / 0.03 | 0.11 / 0.03 / 0.02 |
| 6000 | 13.62 / 13.66 / 13.69 | 0.08 / 0.08 / 0.07 | 0.10 / 0.03 / 0.02 |
| 4000 | 10.68 / 10.75 / 10.74 | 0.15 / 0.15 / 0.15 | 0.10 / 0.03 / 0.02 |
| 3000 | 8.20 / 8.29 / 8.26 | 0.22 / 0.22 / 0.21 | 0.09 / 0.02 / 0.02 |
| 2567 | 6.84 / 6.88 / 6.89 | 0.24 / 0.25 / 0.25 | 0.08 / 0.02 / 0.02 |
| 2468 | 6.49 / 6.54 / 6.55 | 0.26 / 0.25 / 0.25 | 0.08 / 0.02 / 0.02 |
| 2400 | 6.25 / 6.32 / 6.29 | 0.26 / 0.26 / 0.26 | 0.08 / 0.02 / 0.02 |
| 2271 | 5.77 / 5.83 / 5.85 | 0.27 / 0.27 / 0.26 | 0.08 / 0.02 / 0.02 |
| 2172 | 5.44 / 5.47 / 5.48 | 0.27 / 0.28 / 0.28 | 0.08 / 0.02 / 0.02 |
| 2073 | 5.04 / 5.11 / 5.10 | 0.28 / 0.28 / 0.28 | 0.07 / 0.02 / 0.02 |
| 2000 | 4.79 / 4.83 / 4.82 | 0.28 / 0.27 / 0.28 | 0.07 / 0.02 / 0.02 |
| 1876 | 4.31 / 4.35 / 4.36 | 0.28 / 0.28 / 0.28 | 0.07 / 0.02 / 0.01 |
| 1777 | 3.94 / 3.98 / 3.99 | 0.28 / 0.27 / 0.28 | 0.07 / 0.02 / 0.01 |
| 1700 | 3.65 / 3.69 / 3.70 | 0.27 / 0.27 / 0.27 | 0.07 / 0.02 / 0.01 |
| 1579 | 3.21 / 3.25 / 3.26 | 0.27 / 0.26 / 0.26 | 0.07 / 0.02 / 0.01 |
| 1450 | 2.76 / 2.80 / 2.79 | 0.25 / 0.25 / 0.25 | 0.06 / 0.02 / 0.01 |
| 1200 | 1.97 / 2.00 / 1.99 | 0.21 / 0.21 / 0.21 | 0.06 / 0.02 / 0.01 |
| 1050 | 1.57 / 1.59 / 1.59 | 0.19 / 0.18 / 0.19 | 0.06 / 0.02 / 0.01 |
| 900 | 1.22 / 1.25 / 1.24 | 0.16 / 0.16 / 0.15 | 0.06 / 0.02 / 0.01 |
| 780 | 0.97 / 1.00 / 1.01 | 0.13 / 0.13 / 0.13 | 0.05 / 0.02 / 0.01 |
| 680 | 0.80 / 0.84 / 0.83 | 0.12 / 0.13 / 0.13 | 0.05 / 0.02 / 0.01 |
| 600 | 0.67 / 0.70 / 0.70 | 0.12 / 0.11 / 0.12 | 0.05 / 0.02 / 0.01 |
| 520 | 0.54 / 0.57 / 0.57 | 0.12 / 0.11 / 0.12 | 0.04 / 0.02 / 0.01 |
| 450 | 0.43 / 0.46 / 0.46 | 0.12 / 0.11 / 0.12 | 0.04 / 0.01 / 0.01 |
| 390 | 0.33 / 0.36 / 0.35 | 0.12 / 0.10 / 0.10 | 0.03 / 0.01 / 0.01 |
| 340 | 0.24 / 0.27 / 0.28 | 0.12 / 0.11 / 0.13 | 0.03 / 0.01 / 0.01 |
| 300 | 0.19 / 0.21 / 0.21 | 0.11 / 0.11 / 0.09 | 0.02 / 0.01 / 0.01 |
| 260 | 0.12 / 0.15 / 0.14 | 0.10 / 0.11 / 0.08 | 0.02 / 0.01 / 0.00 |
| 225 | 0.08 / 0.09 / 0.09 | 0.07 / 0.07 / 0.07 | 0.01 / 0.00 / 0.00 |
| 195 | 0.05 / 0.06 / 0.07 | 0.05 / 0.05 / 0.04 | 0.00 / 0.00 / 0.00 |
| 170 | 0.03 / 0.04 / 0.04 | 0.05 / 0.02 / 0.02 | 0.00 / 0.00 / 0.00 |
| 145 | 0.02 / 0.02 / 0.03 | 0.04 / 0.01 / 0.00 | 0.00 / 0.00 / 0.00 |
| 125 | 0.01 / 0.01 / 0.02 | 0.02 / 0.02 / 0.01 | 0.00 / 0.00 / 0.00 |
| 105 | 0.00 / 0.00 / 0.01 | 0.01 / 0.01 / 0.01 | 0.00 / 0.00 / 0.00 |
| 90 | 0.00 / 0.00 / 0.00 | 0.01 / 0.00 / 0.00 | 0.00 / 0.00 / 0.00 |
| 75 | 0.00 / 0.00 / 0.00 | 0.01 / 0.00 / 0.00 | 0.00 / 0.00 / 0.00 |
| 62 | 0.00 / 0.00 / 0.00 | 0.00 / 0.00 / 0.00 | 0.00 / 0.00 / 0.00 |
| 50 | 0.00 / 0.00 / 0.00 | 0.00 / 0.00 / 0.00 | 0.00 / 0.00 / 0.00 |
| 40 | 0.00 / 0.00 / 0.00 | 0.00 / 0.00 / 0.00 | 0.00 / 0.00 / 0.00 |
